# Charges and bonding: Na8Li7Ga7Cu8Br30, polymorph F1-10

Calculated with VASP (r²SCAN+rVV10, r²SCAN and HSE06).

The nominal charges in Na8Li7Ga7Cu8Br30 are Na +1, Li +1, Ga +1, Cu +1 and Br -1.

Charges and bonding of Na8Li7Ga7Cu8Br30 in polymorph F1-10
Structure: F1-10 (P1), 60 atoms
Method: Bader basins of the density in r²SCAN with rVV10, by critic2

Bader charges (e) and basin volumes (Å³), as each element's mean (± is the change with lighter settings and to HSE06, and at least 0.01)
Na: +0.87 ± 0.01, nominal charge +1, volume 9.5, sites from +0.86 to +0.88
Li: +0.91 ± 0.01, nominal charge +1, volume 4.1
Ga: +0.70 ± 0.04, nominal charge +1, volume 21.0, sites from +0.61 to +0.81
Cu: +0.41 ± 0.02, nominal charge +1, volume 15.6, sites from +0.06 to +0.53
Br: -0.72 ± 0.01, nominal charge -1, volume 36.6, sites from -0.89 to -0.50
Nominal charges are assumed with the formula, for every polymorph alike, and need not be this structure's oxidation states

Hirshfeld charges (e), as each element's mean
Na +0.17, Li +0.12, Ga +0.19, Cu +0.12, Br -0.15

Least density on the line between neighbours (e/Å³), as a mean, with their mean distance and the ELF there
Cu–Br: 0.38 at 2.47 Å, ELF 0.21
Ga–Cu: 0.36 at 2.47 Å, ELF 0.37
Cu–Cu: 0.29 at 2.50 Å, ELF 0.23
Ga–Br: 0.24 at 2.83 Å, ELF 0.26
Li–Br: 0.08 at 2.70 Å, ELF 0.02
Na–Br: 0.08 at 2.95 Å, ELF 0.02
Na–Cu: 0.04 at 3.40 Å, ELF 0.02
Li–Cu: 0.03 at 3.31 Å, ELF 0.02

Range of the smooth density's electrostatic energy at the nuclei, among each element's sites (eV; not core levels: no exchange, correlation or one-centre terms)
Na 0.52, Li 0.28, Ga 0.45, Cu 1.24, Br 1.13

Wall time and hardware
Rough PBE steps, only to start the orbitals (for the charges), in VASP at 600 eV, 60 atoms of F1-10 (P1), 8 k-points, 288 bands: 2076 s on 16 CPU cores (AMD EPYC)
r²SCAN+rVV10, self-consistent (for the charges), in VASP at 600 eV, 60 atoms of F1-10 (P1), 8 k-points, 288 bands: 4256 s on 16 CPU cores (AMD EPYC)
r²SCAN+rVV10, ELF of converged orbitals (for the charges), in VASP at 600 eV, 60 atoms of F1-10 (P1), 8 k-points, 288 bands: 60 s on 16 CPU cores (AMD EPYC)
Rough PBE steps, only to start the orbitals (for the charges' error bars; the 3 starts that it took to settle the electrons), in VASP at 500 eV, 60 atoms of F1-10 (P1), 1 k-point, 288 bands: 240 s on 16 CPU cores (AMD EPYC)
r²SCAN, self-consistent (for the charges' error bars; the 4 passes that it took to settle the electrons), in VASP at 500 eV, 60 atoms of F1-10 (P1), 1 k-point, 288 bands: 920 s on 16 CPU cores (AMD EPYC)
HSE06, self-consistent from converged r²SCAN orbitals (for the charges' error bars), in VASP at 500 eV, 60 atoms of F1-10 (P1), 1 k-point, 256 bands: 371 s on 16 CPU cores (AMD EPYC)
Bader basins in critic2, 60 atoms of F1-10 (P1), grid 180×216×240: 67.4 s with 16 CPU threads (AMD EPYC)
Hirshfeld charges in critic2, 60 atoms of F1-10 (P1), grid 180×216×240: 99.0 s with 16 CPU threads (AMD EPYC)
